# A swap for S50: K2Ti3Al4SN8

Its self-consistent runs, the preliminary ones and those for corrections included. Energies and band edges depend on the cutoff and k-points, and different programs and functionals share no zero. A gap that is reported also takes in k-points off these meshes
| Program | Functional | Cutoff (eV) | Cell | Å³/atom | k-points | Energy (eV) | Band edges on its mesh (eV) | Pressure (GPa) | Largest force (eV/Å) |
| --- | --- | --- | --- | --- | --- | --- | --- | --- | --- |
| Our DFT code | r2scan+rvv10 | 500 | K4Al8Ti6N16S2 | 14.666 | 13 | −33525.51550 | 6.4325 7.7601 | 0.226 | 0.0376 |
| Our DFT code | r2scan+rvv10 | 500 | K4Al8Ti6N16S2 | 14.687 | 13 | −33525.51695 | 6.4196 7.7446 | 0.003 | 0.0057 |
| Our DFT code | r2scan+rvv10 | 500 | K4Al8Ti6N16S2 | 14.687 | 43 | −33525.51693 | 6.4196 7.7163 | 0.003 | 0.0057 |
| Our DFT code | r2scan+rvv10 | 500 | K12Al24Ti18N48S6 | 14.687 | 3 | −100576.77966 | 6.3916 7.9845 | −0.150 | 0.0096 |
| Our DFT code | r2scan+rvv10 (spin) | 500 | K12Al24Ti18N48S6 | 14.687 | 3 | −100576.77966 | 6.3917 7.9844 | −0.150 | 0.0096 |
| Our DFT code | r2scan+rvv10 | 500 | K12Al24Ti18N48S6 | 14.687 | 3 | −100576.67103 | 6.3920 7.9802 | −0.177 | 0.0155 |
| Our DFT code | r2scan+rvv10 (spin) | 500 | K12Al24Ti18N48S6 | 14.687 | 3 | −100576.67103 | 6.3920 7.9801 | −0.177 | 0.0154 |
| Our DFT code | r2scan+rvv10 (spin) | 500 | K12Al24Ti18N48S6 | 14.687 | 3 | −100576.67103 | 6.3920 7.9802 | −0.177 | 0.0154 |
| Our DFT code | r2scan+rvv10 | 500 | K12Al24Ti18N48S6 | 14.687 | 3 | −100576.63351 | 6.3981 7.9892 | −0.174 | 0.0106 |
| Our DFT code | r2scan+rvv10 (spin) | 500 | K12Al24Ti18N48S6 | 14.687 | 3 | −100576.63351 | 6.3981 7.9892 | −0.174 | 0.0106 |
| Our DFT code | r2scan+rvv10 (spin) | 500 | K12Al24Ti18N48S6 | 14.687 | 3 | −100576.63351 | 6.3982 7.9892 | −0.174 | 0.0106 |
| Our DFT code | r2scan+rvv10 | 500 | K4Al8Ti6N16S2 | 14.687 | 19 | −33525.51694 | 6.4196 7.7039 | 0.003 | 0.0057 |
| Our DFT code | r2scan+rvv10 | 500 | K4Al8Ti6N16S2 | 14.687 | 13 | −33525.51695 | 6.4196 7.7446 |  |  |
| Our DFT code | r2scan+rvv10 | 500 | K4Al8Ti6N16S2 | 14.687 | 7 | −33525.51605 | 6.4196 7.7623 | 0.003 | 0.0064 |
| Our DFT code | r2scan+rvv10 | 500 | K12Al24Ti18N48S6 | 14.687 | 7 | −100576.78136 | 6.3916 7.9338 | −0.150 | 0.0105 |
| Our DFT code | r2scan+rvv10 | 500 | K12Al24Ti18N48S6 | 14.687 | 7 | −100576.67303 | 6.3920 7.9311 | −0.176 | 0.0161 |
| Our DFT code | r2scan+rvv10 | 500 | K12Al24Ti18N48S6 | 14.687 | 7 | −100576.63548 | 6.3982 7.9402 | −0.174 | 0.0114 |
| Our DFT code | r2scan+rvv10 | 500 | K12Al24Ti18N48S6 | 14.687 | 3 | −100576.54814 | 6.4195 7.7624 | −0.002 | 0.0084 |
| Our DFT code | r2scan+rvv10 | 500 | K12Al24Ti18N48S6 | 14.687 | 3 | −100569.39469 | 6.7189 7.8262 | 0.382 | 0.0184 |
| Our DFT code | r2scan+rvv10 (spin) | 500 | K12Al24Ti18N48S6 | 14.687 | 3 | −100569.39469 | 6.7189 7.8262 | 0.382 | 0.0183 |
| Our DFT code | r2scan+rvv10 | 500 | K12Al24Ti18N48S6 | 14.687 | 3 | −100569.24611 | 6.7545 7.8245 | 0.892 | 0.0155 |
| Our DFT code | r2scan+rvv10 (spin) | 500 | K12Al24Ti18N48S6 | 14.687 | 3 | −100569.24611 | 6.7545 7.8245 | 0.892 | 0.0155 |
| Our DFT code | r2scan+rvv10 | 500 | K12Al24Ti18N48S6 | 14.687 | 7 | −100569.39764 | 6.7186 7.7688 | 0.383 | 0.0186 |
| Our DFT code | r2scan+rvv10 | 500 | K12Al24Ti18N48S6 | 14.687 | 7 | −100569.24906 | 6.7549 7.7668 | 0.893 | 0.0156 |
| Our DFT code | r2scan+rvv10 | 500 | K12Al24Ti18N48S6 | 14.687 | 3 | −100576.54818 | 6.4195 7.7623 | 0.000 | 0.0067 |
